# Thermal expansion and heat capacity: LiInAgAuI6, polymorph S134

The nominal charges in LiInAgAuI6 are Li +1, In +3, Ag +1, Au +1 and I -1.

Thermal expansion and heat capacity of polymorph S134, from harmonic phonons in the learned potential
| At 300 K | Value | Error bar | The bar covers |
| --- | --- | --- | --- |
| Volume expansion, first order (10⁻⁶/K) | 93.1 | ±3.8 | supercell, mesh and strain; the two theories |
| Volume expansion, quasi-harmonic over volume (10⁻⁶/K) | 89.5 | ±4.8 | the two theories; the fit's range |
| Grüneisen parameter, αBV/Cv | 0.98 | ±0.04 | supercell, mesh and strain; the two theories |
| Cp (J/(K mol of atoms)) | 24.90 | ±0.07 | supercell, mesh and strain; the expansion's bar |
| Vibrational entropy (J/(K mol of atoms)) | 52.21 | ±0.06 | supercell, mesh and strain |
| Static bulk modulus (GPa) | 11.6 | ±0.1 | supercell, mesh and strain |
| Bulk modulus, quasi-harmonic over volume (GPa) | 10.3 | ±0.2 | the fit's range |
| Cp (J/(g K)) | 0.210 | ±0.001 | supercell, mesh and strain; the expansion's bar |
| Debye temperature of the hot limit, from the mean square frequency (K) | 238 | not calculated | nothing |

Linear expansion of S134 at 300 K, to first order (10⁻⁶/K)
| Run | Along a | Along b | Along c | Least principal value | Middle | Greatest |
| --- | --- | --- | --- | --- | --- | --- |
| Main | 36.7 | 20.6 | 32.8 | 16.8 | 34.2 | 42.1 |
| Repeated with other settings | 30.3 | 27.4 | 28.7 | 19.6 | 31.6 | 40.9 |

Against temperature
| T (K) | Volume expansion, first order (10⁻⁶/K) | Volume expansion, quasi-harmonic over volume (10⁻⁶/K) | Cp, first order (J/(g K)) | Bulk modulus, quasi-harmonic over volume (GPa) |
| --- | --- | --- | --- | --- |
| 100 | 82.7 | 78.4 | 0.172 | 11.1 |
| 200 | 90.9 | 87.0 | 0.201 | 10.7 |
| 300 | 93.1 | 89.5 | 0.210 | 10.3 |
| 400 | 94.0 | none | 0.214 | none |

Sources of the error bar on the first-order volume expansion of S134, added in quadrature
| Source | Arithmetic | Change (10⁻⁶/K) |
| --- | --- | --- |
| supercell, mesh and strain | 92.15 − 93.12 | −0.97 |
| the two theories | 89.48 − 93.12 | −3.64 |

Limits and warnings
No bar covers anharmonicity beyond the quasi-harmonic level or the functional's error.
In S134 69% of the rms force at 600 K isn't harmonic, so its values at that temperature and above are rough.
For Ag in S134 55% of the rms force isn't harmonic at 300 K, so that element's motion is rough from there.
No separate long-range electric term is added to the phonons, so the splitting of longitudinal from transverse optical modes is missing at Γ and rough near it.
Values above room temperature assume that the phase survives.

Wall time and hardware
The relaxation and the phonons at rest, under strain and at each volume, with their tests, in the learned potential, for S134 (40 atoms in the cell): 11 s on one H100 and 20 CPU cores, both shared with up to five other calculations.
